# A search under pressure: NaZn2AsSe

DFT here is VASP in r²SCAN+rVV10.

S10 at 5 GPa, as DFT relaxed it:
P21/c; a 6.819, b 8.030, c 6.928, α 90.0, β 90.5, γ 90.0
Na 4e 0.000 0.627 0.251
Zn 4e 0.354 0.136 0.588
Zn 4e 0.616 0.118 0.916
As 4e 0.249 0.379 0.417
Se 4e 0.743 0.125 0.579
Na has 6 As/Se at 2.85–2.93 Å; Zn has 4 As/Se at 2.39–2.65 Å.

VASP's OSZICAR for S10 at 5 GPa, and the stress from its OUTCAR, to which the script adds a correction for the finite basis (the Pulay stress):
       N       E                     dE             d eps       ncg     rms          rms(c)
DAV:   1    -0.208157092016E+03   -0.20816E+03   -0.53078E+00  7728   0.262E+01    0.254E+00
DAV:   2    -0.207984456538E+03    0.17264E+00   -0.98629E-01  7552   0.255E+01    0.940E-01
DAV:   3    -0.207994897896E+03   -0.10441E-01   -0.31699E-01  8096   0.140E+01    0.424E-01
DAV:   4    -0.207993303007E+03    0.15949E-02   -0.57637E-02  8464   0.718E+00    0.187E-01
DAV:   5    -0.207992994151E+03    0.30886E-03   -0.17264E-02  8064   0.212E+00    0.109E-01
DAV:   6    -0.207992998573E+03   -0.44225E-05   -0.84534E-03  7000   0.220E+00    0.841E-02
DAV:   7    -0.207992559697E+03    0.43888E-03   -0.20449E-03  6664   0.124E+00    0.270E-02
DAV:   8    -0.207992416990E+03    0.14271E-03   -0.47007E-04  7136   0.480E-01    0.175E-02
DAV:   9    -0.207992364164E+03    0.52826E-04   -0.15976E-04  6880   0.277E-01    0.695E-03
DAV:  10    -0.207992315171E+03    0.48993E-04   -0.16471E-05  4232   0.118E-01    0.199E-03
DAV:  11    -0.207992324282E+03   -0.91107E-05   -0.50079E-06  3328   0.572E-02    0.119E-03
DAV:  12    -0.207992317986E+03    0.62955E-05   -0.15646E-06  3216   0.320E-02    0.557E-04
DAV:  13    -0.207992318038E+03   -0.51496E-07   -0.91924E-07  3216   0.158E-02 
   1 F= -.20799232E+03 E0= -.20799232E+03  d E =-.381254E-28
  in kB       51.2540374     47.7534474     51.8551410      0.0000000      0.0000000     -0.0349134
  external PRESSURE =      50.2875419 kB  Pullay stress =       0.0000000 kB

S18 at 5 GPa, as DFT relaxed it:
P-1; a 6.925, b 7.891, c 8.029, α 104.7, β 90.0, γ 115.6
Na 2i 0.500 0.000 0.246
Na 1a 0.000 0.000 0.000
Na 1b 0.000 0.000 0.500
Zn 2i 0.859 0.386 0.089
Zn 2i 0.662 0.647 0.173
Zn 2i 0.837 0.350 0.597
Zn 2i 0.641 0.614 0.646
As 2i 0.043 0.752 0.184
As 2i 0.544 0.752 0.442
Se 2i 0.541 0.742 0.935
Se 2i 0.041 0.741 0.687
Na has 6 As/Se at 2.84–2.93 Å; Zn has 4 As/Se at 2.39–2.67 Å.

VASP's OSZICAR for S18 at 5 GPa, and the stress from its OUTCAR, to which the script adds a correction for the finite basis (the Pulay stress):
       N       E                     dE             d eps       ncg     rms          rms(c)
DAV:   1    -0.208167967967E+03   -0.20817E+03   -0.53541E+00 10048   0.231E+01    0.259E+00
DAV:   2    -0.207999047849E+03    0.16892E+00   -0.11474E+00  9728   0.207E+01    0.780E-01
DAV:   3    -0.208001637479E+03   -0.25896E-02   -0.13178E-01 10528   0.982E+00    0.406E-01
DAV:   4    -0.207998936036E+03    0.27014E-02   -0.24341E-02 10080   0.559E+00    0.156E-01
DAV:   5    -0.207999127724E+03   -0.19169E-03   -0.68836E-03 10824   0.976E-01    0.843E-02
DAV:   6    -0.207998679997E+03    0.44773E-03   -0.73593E-04  9896   0.246E-01    0.253E-02
DAV:   7    -0.207998516983E+03    0.16301E-03   -0.25182E-04  8528   0.289E-01    0.168E-02
DAV:   8    -0.207998454690E+03    0.62293E-04   -0.53204E-05  6056   0.329E-01    0.626E-03
DAV:   9    -0.207998437856E+03    0.16834E-04   -0.14567E-05  5520   0.633E-02    0.410E-03
DAV:  10    -0.207998433666E+03    0.41896E-05   -0.32656E-06  4392   0.757E-02 
   1 F= -.20799843E+03 E0= -.20799843E+03  d E =-.541744E-13
  in kB       51.5525995     50.0114608     47.5764897      0.0628368      0.8626725      0.0830335
  external PRESSURE =      49.7135167 kB  Pullay stress =       0.0000000 kB

S1 at 5 GPa, as DFT relaxed it:
C2/m; a 15.382, b 4.021, c 13.802, α 90.0, β 116.7, γ 90.0
Na 4i 0.249 0.000 0.629
Na 4i 0.749 0.500 0.121
Zn 4i 0.922 0.500 0.547
Zn 4i 0.085 0.000 0.207
Zn 4i 0.944 0.500 0.055
Zn 4i 0.051 0.000 0.695
As 4i 0.376 0.000 0.859
As 4i 0.127 0.000 0.398
Se 4i 0.881 0.500 0.353
Se 4i 0.123 0.000 0.892
Na has 6 As/Se at 2.87–2.92 Å; Zn has 4 As/Se at 2.38–2.86 Å.

VASP's OSZICAR for S1 at 5 GPa, and the stress from its OUTCAR, to which the script adds a correction for the finite basis (the Pulay stress):
       N       E                     dE             d eps       ncg     rms          rms(c)
DAV:   1    -0.208211120710E+03   -0.20821E+03   -0.52758E+00  7760   0.218E+01    0.255E+00
DAV:   2    -0.208048638647E+03    0.16248E+00   -0.10762E+00  7528   0.199E+01    0.806E-01
DAV:   3    -0.208049663956E+03   -0.10253E-02   -0.13606E-01  8136   0.957E+00    0.398E-01
DAV:   4    -0.208047196431E+03    0.24675E-02   -0.24229E-02  7840   0.517E+00    0.151E-01
DAV:   5    -0.208047509066E+03   -0.31263E-03   -0.78151E-03  8032   0.876E-01    0.832E-02
DAV:   6    -0.208047029432E+03    0.47963E-03   -0.60410E-04  8792   0.580E-01    0.290E-02
DAV:   7    -0.208046867484E+03    0.16195E-03   -0.25818E-04  7504   0.251E-01    0.140E-02
DAV:   8    -0.208046807924E+03    0.59560E-04   -0.34586E-05  4760   0.784E-02    0.561E-03
DAV:   9    -0.208046785606E+03    0.22318E-04   -0.53330E-06  3568   0.748E-02    0.118E-03
DAV:  10    -0.208046787269E+03   -0.16624E-05   -0.64448E-06  3720   0.288E-02 
   1 F= -.20804679E+03 E0= -.20804679E+03  d E =-.195555E-23
  in kB       49.4853414     49.2691523     50.3785416     -0.0000000     -0.0000000     -0.0086122
  external PRESSURE =      49.7110118 kB  Pullay stress =       0.0000000 kB

NaZn4As3 at 5 GPa, as DFT relaxed it:
R-3m; a 4.046, b 4.046, c 30.917, α 90.0, β 90.0, γ 120.0
Na 3b 0.667 0.333 0.833
Zn 6c 0.333 0.667 0.758
Zn 6c 0.333 0.667 0.966
As 6c 0.333 0.667 0.889
As 3a 0.000 0.000 0.000
Na has 6 As at 2.90 Å; Zn has 4 As at 2.40–2.84 Å.

VASP's OSZICAR for NaZn4As3 at 5 GPa, and the stress from its OUTCAR, to which the script adds a correction for the finite basis (the Pulay stress):
       N       E                     dE             d eps       ncg     rms          rms(c)
DAV:   1    -0.828570814712E+02   -0.82857E+02   -0.31595E+00  8416   0.270E+01    0.204E+00
DAV:   2    -0.827122644394E+02    0.14482E+00   -0.59327E-01  7936   0.264E+01    0.692E-01
DAV:   3    -0.827250095146E+02   -0.12745E-01   -0.25336E-01  8024   0.100E+01    0.403E-01
DAV:   4    -0.827215883266E+02    0.34212E-02   -0.33307E-02  8504   0.777E+00    0.172E-01
DAV:   5    -0.827215738820E+02    0.14445E-04   -0.88116E-03  8488   0.191E+00    0.114E-01
DAV:   6    -0.827213133988E+02    0.26048E-03   -0.37044E-03  7568   0.199E+00    0.586E-02
DAV:   7    -0.827211488384E+02    0.16456E-03   -0.46771E-04  8032   0.451E-01    0.369E-02
DAV:   8    -0.827210818651E+02    0.66973E-04   -0.44763E-04  6584   0.736E-01    0.150E-02
DAV:   9    -0.827210610595E+02    0.20806E-04   -0.10381E-04  7192   0.199E-01    0.809E-03
DAV:  10    -0.827210515391E+02    0.95204E-05   -0.59869E-06  4880   0.786E-02    0.507E-03
DAV:  11    -0.827210505593E+02    0.97982E-06   -0.48711E-06  4848   0.928E-02 
   1 F= -.82721051E+02 E0= -.82721051E+02  d E =-.605165E-11
  in kB       48.3144345     48.3144345     50.9380626      0.0000000     -0.0000000      0.0000000
  external PRESSURE =      49.1889772 kB  Pullay stress =       0.0000000 kB

Na4Zn3Se5 at 5 GPa, as DFT relaxed it:
Pnma; a 12.902, b 4.033, c 18.412, α 90.0, β 90.0, γ 90.0
Na 4c 0.501 0.750 0.775
Na 4c 0.515 0.750 0.408
Na 4c 0.617 0.750 0.956
Na 4c 0.773 0.750 0.834
Zn 4c 0.705 0.750 0.539
Zn 4c 0.818 0.750 0.221
Zn 4c 0.074 0.750 0.369
Se 4c 0.623 0.750 0.657
Se 4c 0.638 0.750 0.254
Se 4c 0.851 0.750 0.976
Se 4c 0.884 0.750 0.349
Se 4c 0.891 0.750 0.562
Na has 5 or 6 Se at 2.68–3.26 Å; Zn has 4 Se at 2.40–2.50 Å.

VASP's OSZICAR for Na4Zn3Se5 at 5 GPa, and the stress from its OUTCAR, to which the script adds a correction for the finite basis (the Pulay stress):
       N       E                     dE             d eps       ncg     rms          rms(c)
DAV:   1    -0.488058620082E+03   -0.48806E+03   -0.11590E+01 11985   0.294E+01    0.385E+00
DAV:   2    -0.487619901949E+03    0.43872E+00   -0.30564E+00 12255   0.242E+01    0.874E-01
DAV:   3    -0.487625415216E+03   -0.55133E-02   -0.18511E-01 13095   0.623E+00    0.506E-01
DAV:   4    -0.487618552830E+03    0.68624E-02   -0.46331E-02 13470   0.303E+00    0.193E-01
DAV:   5    -0.487617720559E+03    0.83227E-03   -0.90251E-03 12900   0.111E+00    0.104E-01
DAV:   6    -0.487616217245E+03    0.15033E-02   -0.20849E-03 12315   0.577E-01    0.346E-02
DAV:   7    -0.487615999323E+03    0.21792E-03   -0.87142E-04 11025   0.449E-01    0.145E-02
DAV:   8    -0.487615975070E+03    0.24254E-04   -0.95788E-05  8340   0.140E-01    0.546E-03
DAV:   9    -0.487615972093E+03    0.29769E-05   -0.14250E-05  5580   0.662E-02 
   1 F= -.48761597E+03 E0= -.48761597E+03  d E =-.302788E-16
  in kB       51.0984481     42.7990777     51.3680300      0.0000000      0.0000000      0.0000000
  external PRESSURE =      48.4218519 kB  Pullay stress =       0.0000000 kB

ZnSe at 5 GPa, as DFT relaxed it:
F-43m; a 5.529, b 5.529, c 5.529, α 90.0, β 90.0, γ 90.0
Zn 4b 0.500 0.000 0.000
Se 4d 0.250 0.250 0.750
Zn has 4 Se at 2.39 Å.

VASP's OSZICAR for ZnSe at 5 GPa, and the stress from its OUTCAR, to which the script adds a correction for the finite basis (the Pulay stress):
       N       E                     dE             d eps       ncg     rms          rms(c)
DAV:   1    -0.243207176555E+02   -0.24321E+02   -0.68172E-01  1520   0.214E+01    0.124E+00
DAV:   2    -0.242714379306E+02    0.49280E-01   -0.35715E-01  1760   0.176E+01    0.173E-01
DAV:   3    -0.242714560664E+02   -0.18136E-04   -0.11626E-02  1728   0.309E+00    0.124E-01
DAV:   4    -0.242714172000E+02    0.38866E-04   -0.20757E-03  1728   0.617E-01    0.582E-02
DAV:   5    -0.242714185809E+02   -0.13809E-05   -0.16735E-04  1600   0.223E-01    0.173E-02
DAV:   6    -0.242714123716E+02    0.62094E-05   -0.30836E-05  1744   0.476E-02    0.815E-03
DAV:   7    -0.242714290336E+02   -0.16662E-04   -0.26888E-06  1504   0.213E-02    0.111E-03
DAV:   8    -0.242714310144E+02   -0.19808E-05   -0.76053E-08  1216   0.148E-03    0.476E-04
DAV:   9    -0.242714313593E+02   -0.34494E-06   -0.31338E-08   816   0.109E-03 
   1 F= -.24271431E+02 E0= -.24271431E+02  d E =-.318630E-26
  in kB       48.4411908     48.4411908     48.4411908      0.0000000      0.0000000      0.0000000
  external PRESSURE =      48.4411908 kB  Pullay stress =       0.0000000 kB
